# Thermoelectric transport: Yb2Os3S8O24, polymorph S8

The nominal charges in Yb2Os3S8O24 are Yb +2, Os +4, S +4 and O -2.

Conditions
Spin–orbit coupling is left out, though it's strong in the open f shell of Yb. So the moments are of spin alone, and wherever f states carry the current these values may be off by far more than their error bars.

Seebeck coefficient from the bands alone at 300 K, by net doping, for S8 with a gap of 0.40 eV, across which heat excites carriers that cancel in it, in μV/K (VASP, r²SCAN+U without spin–orbit coupling; BoltzTraP2; ± is the largest change with a tenth of the k-points left out)
| State | Carriers | 10¹⁸ per cm³ | 10¹⁹ | 10²⁰ | 10¹⁹, with the rate following the density of states |
| --- | --- | --- | --- | --- | --- |
| S8 | holes | +638 | +448 ± 1 | +249 | +465 |

Flat bands
The electrons of S8 have a mass over 30, so a band's Seebeck coefficient doesn't apply to them.

Spins
U − J is 5.7 eV on Yb f, as fixed by matching HSE06's gap in this compound; 1.4 eV on Os d, as fixed by matching half of HSE06's gap in this compound. In the run that relaxed it, with no Hubbard term, the cell was a metal. The moments were started parallel, which needn't be the lowest order, with a net 3 μB, and the cell ended with 4.0. That state is kept at every temperature. That parts the two spins' edges by 6 meV for holes and 201 meV for electrons. Once heat disorders the moments both spins would count alike, which can double a band's effective density of states and add up to (k/e) ln 2 to the size of its Seebeck coefficient.

No power factor or zT
Neither is given for holes and electrons, since their scattering wasn't calculated.
